# A search under pressure: Sr3Y13Al4

DFT here is VASP in r²SCAN+rVV10.

S89 at 15 GPa, as DFT relaxed it:
P4mm; a 3.232, b 3.232, c 46.003, α 90.0, β 90.0, γ 90.0
Sr 1a 0.000 0.000 0.457
Sr 1b 0.500 0.500 0.393
Sr 1a 0.000 0.000 0.329
Y 1b 0.500 0.500 0.998
Y 1b 0.500 0.500 0.916
Y 1a 0.000 0.000 0.862
Y 1b 0.500 0.500 0.809
Y 1a 0.000 0.000 0.755
Y 1a 0.000 0.000 0.673
Y 1b 0.500 0.500 0.619
Y 1a 0.000 0.000 0.567
Y 1b 0.500 0.500 0.515
Y 1b 0.500 0.500 0.269
Y 1b 0.500 0.500 0.187
Y 1a 0.000 0.000 0.134
Y 1b 0.500 0.500 0.080
Al 1a 0.000 0.000 0.956
Al 1b 0.500 0.500 0.714
Al 1a 0.000 0.000 0.229
Al 1a 0.000 0.000 0.039
Sr has 12 neighbours at 3.23–3.73 Å; Y has 12 to 14 neighbours at 2.95–3.78 Å; Al has 8 neighbours at 2.95–2.97 Å.

VASP's OSZICAR for S89 at 15 GPa, and the stress from its OUTCAR, to which the script adds a correction for the finite basis (the Pulay stress):
       N       E                     dE             d eps       ncg     rms          rms(c)
DAV:   1     0.114754813318E+04    0.11475E+04   -0.97906E+04  5040   0.169E+03
DAV:   2    -0.241279005668E+03   -0.13888E+04   -0.13328E+04  5736   0.426E+02
DAV:   3    -0.392947974504E+03   -0.15167E+03   -0.14467E+03  7328   0.933E+01
DAV:   4    -0.415866309897E+03   -0.22918E+02   -0.22482E+02  8064   0.265E+01
DAV:   5    -0.417224059873E+03   -0.13577E+01   -0.13526E+01  7408   0.687E+00
DAV:   6    -0.417273116269E+03   -0.49056E-01   -0.49002E-01  7800   0.121E+00    0.966E+01
DAV:   7    -0.372600320429E+03    0.44673E+02   -0.14157E+02  7176   0.205E+01    0.140E+02
DAV:   8    -0.355188721515E+03    0.17412E+02   -0.23856E+01  6400   0.729E+00    0.125E+02
DAV:   9    -0.352807043344E+03    0.23817E+01   -0.22115E+00  6672   0.211E+00    0.123E+02
DAV:  10    -0.360868624208E+03   -0.80616E+01   -0.14703E+01  7160   0.279E+00    0.132E+02
DAV:  11    -0.360158895887E+03    0.70973E+00   -0.79487E-01  6464   0.161E+00    0.131E+02
DAV:  12    -0.359580564660E+03    0.57833E+00   -0.48158E-01  6664   0.127E+00    0.127E+02
DAV:  13    -0.353177668663E+03    0.64029E+01   -0.10903E+02  6816   0.129E+01    0.493E+01
DAV:  14    -0.345114004452E+03    0.80637E+01   -0.52731E+01  6584   0.111E+01    0.442E+01
DAV:  15    -0.350112791065E+03   -0.49988E+01   -0.18919E+01  6560   0.573E+00    0.418E+01
DAV:  16    -0.346066726272E+03    0.40461E+01   -0.50818E+00  6328   0.310E+00    0.393E+01
DAV:  17    -0.347113038713E+03   -0.10463E+01   -0.59640E-01  6104   0.134E+00    0.379E+01
DAV:  18    -0.344670424827E+03    0.24426E+01   -0.23345E+00  6848   0.163E+00    0.309E+01
DAV:  19    -0.344855684940E+03   -0.18526E+00   -0.57371E-01  6240   0.185E+00    0.222E+01
DAV:  20    -0.343470205859E+03    0.13855E+01   -0.61505E+00  6480   0.368E+00    0.201E+01
DAV:  21    -0.343494072484E+03   -0.23867E-01   -0.10045E+00  6464   0.212E+00    0.226E+01
DAV:  22    -0.343096358600E+03    0.39771E+00   -0.52819E-01  6168   0.136E+00    0.172E+01
DAV:  23    -0.343088670546E+03    0.76881E-02   -0.49619E-02  6456   0.482E-01    0.169E+01
DAV:  24    -0.343128036330E+03   -0.39366E-01   -0.67377E-02  5944   0.571E-01    0.154E+01
DAV:  25    -0.342943996989E+03    0.18404E+00   -0.60809E-02  6456   0.404E-01    0.129E+01
DAV:  26    -0.342716703614E+03    0.22729E+00   -0.17803E-01  6208   0.777E-01    0.102E+01
DAV:  27    -0.342622748208E+03    0.93955E-01   -0.16434E-01  6120   0.119E+00    0.882E+00
DAV:  28    -0.342524230254E+03    0.98518E-01   -0.35987E-01  6488   0.118E+00    0.688E+00
DAV:  29    -0.342526865280E+03   -0.26350E-02   -0.62374E-02  6016   0.594E-01    0.736E+00
DAV:  30    -0.342551020785E+03   -0.24156E-01   -0.49590E-02  6128   0.421E-01    0.684E+00
DAV:  31    -0.342543239338E+03    0.77814E-02   -0.10981E-02  6240   0.252E-01    0.630E+00
DAV:  32    -0.342532301287E+03    0.10938E-01   -0.15661E-02  6024   0.345E-01    0.577E+00
DAV:  33    -0.342515045589E+03    0.17256E-01   -0.46795E-02  6264   0.446E-01    0.473E+00
DAV:  34    -0.342537365709E+03   -0.22320E-01   -0.40707E-02  6152   0.380E-01    0.408E+00
DAV:  35    -0.342526596320E+03    0.10769E-01   -0.48862E-03  5952   0.172E-01    0.344E+00
DAV:  36    -0.342529817161E+03   -0.32208E-02   -0.39140E-03  6408   0.193E-01    0.330E+00
DAV:  37    -0.342520585483E+03    0.92317E-02   -0.52142E-03  6096   0.150E-01    0.266E+00
DAV:  38    -0.342521504715E+03   -0.91923E-03   -0.57365E-04  6368   0.657E-02    0.265E+00
DAV:  39    -0.342521153033E+03    0.35168E-03   -0.75098E-05  6432   0.229E-02    0.259E+00
DAV:  40    -0.342514489474E+03    0.66636E-02   -0.64878E-03  6008   0.164E-01    0.178E+00
DAV:  41    -0.342514478265E+03    0.11209E-04   -0.13475E-03  6064   0.107E-01    0.149E+00
DAV:  42    -0.342513873314E+03    0.60495E-03   -0.29975E-04  6496   0.363E-02    0.141E+00
DAV:  43    -0.342512498108E+03    0.13752E-02   -0.73101E-04  6040   0.521E-02    0.115E+00
DAV:  44    -0.342512127670E+03    0.37044E-03   -0.22775E-04  6296   0.414E-02    0.104E+00
DAV:  45    -0.342512225943E+03   -0.98272E-04   -0.36277E-05  5704   0.154E-02    0.104E+00
DAV:  46    -0.342511913897E+03    0.31205E-03   -0.11631E-04  5952   0.331E-02    0.969E-01
DAV:  47    -0.342511210824E+03    0.70307E-03   -0.55676E-04  5952   0.460E-02    0.669E-01
DAV:  48    -0.342510862462E+03    0.34836E-03   -0.43677E-04  6288   0.398E-02    0.457E-01
DAV:  49    -0.342510868777E+03   -0.63148E-05   -0.54440E-05  5936   0.186E-02    0.407E-01
DAV:  50    -0.342510845842E+03    0.22935E-04   -0.11210E-05  3632   0.847E-03    0.366E-01
DAV:  51    -0.342510727889E+03    0.11795E-03   -0.19922E-04  5720   0.261E-02    0.207E-01
DAV:  52    -0.342510699321E+03    0.28568E-04   -0.22744E-04  6144   0.351E-02    0.101E-01
DAV:  53    -0.342510700784E+03   -0.14630E-05   -0.26378E-05  5504   0.133E-02
   1 F= -.34251070E+03 E0= -.34247205E+03  d E =-.772925E-01
  in kB     150.45727   150.45727   149.64146     0.00000     0.00000    -0.00000
  external pressure =      150.19 kB  Pullay stress =        0.00 kB

S106 at 15 GPa, as DFT relaxed it:
P4mm; a 3.243, b 3.243, c 45.707, α 90.0, β 90.0, γ 90.0
Sr 1a 0.000 0.000 0.511
Sr 1b 0.500 0.500 0.447
Sr 1a 0.000 0.000 0.383
Y 1a 0.000 0.000 0.999
Y 1a 0.000 0.000 0.917
Y 1b 0.500 0.500 0.863
Y 1a 0.000 0.000 0.811
Y 1b 0.500 0.500 0.757
Y 1b 0.500 0.500 0.675
Y 1a 0.000 0.000 0.621
Y 1b 0.500 0.500 0.570
Y 1b 0.500 0.500 0.324
Y 1a 0.000 0.000 0.271
Y 1a 0.000 0.000 0.189
Y 1b 0.500 0.500 0.135
Y 1a 0.000 0.000 0.081
Al 1b 0.500 0.500 0.958
Al 1a 0.000 0.000 0.716
Al 1b 0.500 0.500 0.230
Al 1b 0.500 0.500 0.041
Sr has 12 neighbours at 3.24–3.72 Å; Y has 12 to 14 neighbours at 2.95–3.76 Å; Al has 8 neighbours at 2.95–2.97 Å.

VASP's OSZICAR for S106 at 15 GPa, and the stress from its OUTCAR, to which the script adds a correction for the finite basis (the Pulay stress):
       N       E                     dE             d eps       ncg     rms          rms(c)
DAV:   1    -0.111868818074E+04   -0.11187E+04   -0.54298E+03  9210   0.101E+02    0.235E+02
DAV:   2    -0.490551408638E+03    0.62814E+03   -0.68773E+03  8535   0.774E+01    0.127E+02
DAV:   3    -0.357628792563E+03    0.13292E+03   -0.15536E+03  7515   0.457E+01    0.117E+02
DAV:   4    -0.346152502869E+03    0.11476E+02   -0.30740E+02  7095   0.260E+01    0.897E+01
DAV:   5    -0.346425707908E+03   -0.27321E+00   -0.43789E+01  6765   0.944E+00    0.923E+01
DAV:   6    -0.347356834610E+03   -0.93113E+00   -0.23438E+00  6900   0.293E+00    0.993E+01
DAV:   7    -0.344618749391E+03    0.27381E+01   -0.64437E+00  6180   0.358E+00    0.690E+01
DAV:   8    -0.342845824245E+03    0.17729E+01   -0.11103E+01  6120   0.627E+00    0.299E+01
DAV:   9    -0.342968218966E+03   -0.12239E+00   -0.58057E+00  6585   0.431E+00    0.234E+01
DAV:  10    -0.343246752952E+03   -0.27853E+00   -0.33291E+00  6255   0.323E+00    0.223E+01
DAV:  11    -0.343024076998E+03    0.22268E+00   -0.58344E-01  6750   0.167E+00    0.198E+01
DAV:  12    -0.342887087450E+03    0.13699E+00   -0.41956E-01  6000   0.165E+00    0.162E+01
DAV:  13    -0.342602939784E+03    0.28415E+00   -0.70921E-01  6495   0.159E+00    0.115E+01
DAV:  14    -0.342607979311E+03   -0.50395E-02   -0.35784E-01  6540   0.134E+00    0.932E+00
DAV:  15    -0.342538686986E+03    0.69292E-01   -0.16605E-01  6330   0.867E-01    0.635E+00
DAV:  16    -0.342522579138E+03    0.16108E-01   -0.14171E-01  6675   0.708E-01    0.321E+00
DAV:  17    -0.342514325313E+03    0.82538E-02   -0.55724E-02  6420   0.607E-01    0.173E+00
DAV:  18    -0.342516366247E+03   -0.20409E-02   -0.13180E-02  6480   0.315E-01    0.203E+00
DAV:  19    -0.342514928054E+03    0.14382E-02   -0.10446E-02  6330   0.208E-01    0.108E+00
DAV:  20    -0.342514050484E+03    0.87757E-03   -0.55262E-03  6450   0.145E-01    0.695E-01
DAV:  21    -0.342513506366E+03    0.54412E-03   -0.35765E-03  6750   0.105E-01    0.239E-01
DAV:  22    -0.342513626544E+03   -0.12018E-03   -0.65544E-04  6000   0.458E-02    0.352E-01
DAV:  23    -0.342513600346E+03    0.26199E-04   -0.79792E-05  5535   0.198E-02    0.279E-01
DAV:  24    -0.342513574103E+03    0.26243E-04   -0.36391E-04  6075   0.339E-02    0.903E-02
DAV:  25    -0.342513574308E+03   -0.20515E-06   -0.36506E-05  6060   0.178E-02
   1 F= -.34251357E+03 E0= -.34246987E+03  d E =-.874062E-01
  in kB     150.14139   150.14139   149.17753     0.00000     0.00000     0.00000
  external pressure =      149.82 kB  Pullay stress =        0.00 kB

S715 at 15 GPa, as DFT relaxed it:
P4mm; a 3.364, b 3.364, c 42.411, α 90.0, β 90.0, γ 90.0
Sr 1a 0.000 0.000 0.729
Sr 1b 0.500 0.500 0.559
Sr 1b 0.500 0.500 0.794
Y 1a 0.000 0.000 0.019
Y 1a 0.000 0.000 0.101
Y 1a 0.000 0.000 0.183
Y 1b 0.500 0.500 0.237
Y 1a 0.000 0.000 0.289
Y 1b 0.500 0.500 0.342
Y 1a 0.000 0.000 0.394
Y 1b 0.500 0.500 0.447
Y 1a 0.000 0.000 0.499
Y 1a 0.000 0.000 0.619
Y 1b 0.500 0.500 0.670
Y 1a 0.000 0.000 0.856
Y 1a 0.000 0.000 0.938
Al 1b 0.500 0.500 0.060
Al 1b 0.500 0.500 0.142
Al 1b 0.500 0.500 0.896
Al 1b 0.500 0.500 0.978
Sr has 12 neighbours at 3.36–3.65 Å; Y has 12 to 14 neighbours at 2.93–3.54 Å; Al has 8 neighbours at 2.93–2.96 Å.

VASP's OSZICAR for S715 at 15 GPa, and the stress from its OUTCAR, to which the script adds a correction for the finite basis (the Pulay stress):
       N       E                     dE             d eps       ncg     rms          rms(c)
DAV:   1    -0.633455582534E+03   -0.63346E+03   -0.14728E+03  7912   0.760E+01    0.113E+02
DAV:   2    -0.417399334742E+03    0.21606E+03   -0.66802E+02  7712   0.285E+01    0.122E+02
DAV:   3    -0.335822345921E+03    0.81577E+02   -0.35463E+02  7528   0.235E+01    0.522E+01
DAV:   4    -0.342124194091E+03   -0.63018E+01   -0.13483E+02  6864   0.149E+01    0.410E+01
DAV:   5    -0.342957367757E+03   -0.83317E+00   -0.24861E+01  6784   0.743E+00    0.178E+01
DAV:   6    -0.343284068765E+03   -0.32670E+00   -0.11268E+01  6832   0.629E+00    0.251E+01
DAV:   7    -0.342380794014E+03    0.90327E+00   -0.55660E+00  6576   0.369E+00    0.781E+00
DAV:   8    -0.342635795685E+03   -0.25500E+00   -0.12627E+00  6432   0.244E+00    0.747E+00
DAV:   9    -0.342522448988E+03    0.11335E+00   -0.63232E-01  6224   0.143E+00    0.384E+00
DAV:  10    -0.342527042170E+03   -0.45932E-02   -0.13890E-01  6272   0.785E-01    0.282E+00
DAV:  11    -0.342518434728E+03    0.86074E-02   -0.15306E-01  6392   0.656E-01    0.102E+00
DAV:  12    -0.342516922367E+03    0.15124E-02   -0.32361E-02  6416   0.357E-01    0.885E-01
DAV:  13    -0.342516329592E+03    0.59277E-03   -0.35487E-03  6408   0.161E-01    0.571E-01
DAV:  14    -0.342516334048E+03   -0.44554E-05   -0.67404E-04  6528   0.852E-02    0.355E-01
DAV:  15    -0.342516268829E+03    0.65219E-04   -0.56174E-04  6712   0.719E-02    0.190E-01
DAV:  16    -0.342516250878E+03    0.17950E-04   -0.30435E-04  6264   0.470E-02    0.137E-01
DAV:  17    -0.342516252091E+03   -0.12129E-05   -0.12541E-04  5968   0.234E-02    0.898E-02
DAV:  18    -0.342516257116E+03   -0.50252E-05   -0.91378E-05  4752   0.171E-02    0.702E-02
DAV:  19    -0.342516246734E+03    0.10383E-04   -0.37342E-05  4016   0.152E-02    0.339E-02
DAV:  20    -0.342516248659E+03   -0.19255E-05   -0.87244E-06  3120   0.738E-03
   1 F= -.34251625E+03 E0= -.34247776E+03  d E =-.769756E-01
  in kB     149.23008   149.23008   150.89122     0.00000     0.00000     0.00000
  external pressure =      149.78 kB  Pullay stress =        0.00 kB

Y3Al at 15 GPa, as DFT relaxed it:
P63/mmc; a 6.400, b 6.400, c 4.978, α 90.0, β 90.0, γ 120.0
Y 6h 0.350 0.175 0.750
Al 2d 0.333 0.667 0.750
Y has 10 neighbours at 3.04–3.36 Å; Al has 12 neighbours at 3.05–3.20 Å.

VASP's OSZICAR for Y3Al at 15 GPa, and the stress from its OUTCAR, to which the script adds a correction for the finite basis (the Pulay stress):
       N       E                     dE             d eps       ncg     rms          rms(c)
DAV:   1    -0.133880294976E+03   -0.13388E+03   -0.18916E+00  3092   0.731E+00    0.399E+00
DAV:   2    -0.133891089195E+03   -0.10794E-01   -0.16721E-01  3960   0.119E+00    0.338E+00
DAV:   3    -0.133891899228E+03   -0.81003E-03   -0.37552E-02  3252   0.739E-01    0.904E-01
DAV:   4    -0.133891551256E+03    0.34797E-03   -0.21227E-03  3608   0.181E-01    0.203E-01
DAV:   5    -0.133891462313E+03    0.88943E-04   -0.52375E-04  3364   0.773E-02    0.760E-02
DAV:   6    -0.133891467178E+03   -0.48647E-05   -0.31684E-05  3896   0.243E-02    0.213E-02
DAV:   7    -0.133891464517E+03    0.26605E-05   -0.26878E-06  2148   0.729E-03    0.445E-03
DAV:   8    -0.133891464274E+03    0.24296E-06   -0.50155E-07  1824   0.326E-03
   1 F= -.13389146E+03 E0= -.13387222E+03  d E =-.384970E-01
  in kB     150.68844   150.68844   147.44405    -0.00000     0.00000     0.00000
  external pressure =      149.61 kB  Pullay stress =        0.00 kB

Y at 15 GPa, as DFT relaxed it:
P63/mmc; a 3.312, b 3.312, c 10.658, α 90.0, β 90.0, γ 120.0
Y 2a 0.000 0.000 0.000
Y 2c 0.333 0.667 0.250
Y has 12 neighbours at 3.28–3.31 Å.

VASP's OSZICAR for Y at 15 GPa, and the stress from its OUTCAR, to which the script adds a correction for the finite basis (the Pulay stress):
       N       E                     dE             d eps       ncg     rms          rms(c)
DAV:   1    -0.789177820587E+02   -0.78918E+02   -0.93980E-01  2816   0.651E+00    0.296E+00
DAV:   2    -0.789194502469E+02   -0.16682E-02   -0.12189E-01  3832   0.161E+00    0.243E+00
DAV:   3    -0.789200604436E+02   -0.61020E-03   -0.14389E-02  3688   0.686E-01    0.152E+00
DAV:   4    -0.789216051823E+02   -0.15447E-02   -0.73450E-03  3696   0.471E-01    0.294E-01
DAV:   5    -0.789214996917E+02    0.10549E-03   -0.88825E-04  3744   0.147E-01    0.101E-01
DAV:   6    -0.789215210047E+02   -0.21313E-04   -0.81149E-05  3272   0.661E-02    0.322E-02
DAV:   7    -0.789215225182E+02   -0.15135E-05   -0.10085E-05  3664   0.157E-02    0.135E-02
DAV:   8    -0.789215224449E+02    0.73253E-07   -0.21458E-07  1732   0.263E-03
   1 F= -.78921522E+02 E0= -.78910677E+02  d E =-.216918E-01
  in kB     148.39086   148.39086   146.41241     0.00000     0.00000     0.00000
  external pressure =      147.73 kB  Pullay stress =        0.00 kB

Sr at 15 GPa, as DFT relaxed it:
Im-3m; a 3.981, b 3.981, c 3.981, α 90.0, β 90.0, γ 90.0
Sr 2a 0.000 0.000 0.000
Sr has 14 neighbours at 3.45–3.98 Å.

VASP's OSZICAR for Sr at 15 GPa, and the stress from its OUTCAR, to which the script adds a correction for the finite basis (the Pulay stress):
       N       E                     dE             d eps       ncg     rms          rms(c)
DAV:   1    -0.188078951772E+02   -0.18808E+02   -0.42486E-01  4640   0.219E+00    0.255E+01
DAV:   2    -0.188041699657E+02    0.37252E-02   -0.85150E-03  6480   0.355E-01    0.148E+01
DAV:   3    -0.188038542109E+02    0.31575E-03   -0.18770E-02  4928   0.448E-01    0.190E+00
DAV:   4    -0.188034956510E+02    0.35856E-03   -0.60963E-03  4704   0.259E-01    0.344E+00
DAV:   5    -0.188033323240E+02    0.16333E-03   -0.94735E-04  5024   0.102E-01    0.135E-01
DAV:   6    -0.188033337605E+02   -0.14365E-05   -0.12770E-05  6256   0.125E-02    0.115E-01
DAV:   7    -0.188033339114E+02   -0.15084E-06   -0.89142E-07  5152   0.308E-03
   1 F= -.18803334E+02 E0= -.18801745E+02  d E =-.317859E-02
  in kB     147.63550   147.63550   147.63550    -0.00000     0.00000     0.00000
  external pressure =      147.64 kB  Pullay stress =        0.00 kB
